# Self-consistent phonons for MgGa2Ge8: MgGa2Ge20

Its self-consistent runs, the preliminary ones and those for corrections included. Energies and band edges depend on the cutoff and k-points, and different programs and functionals share no zero
| Program | Functional | Cutoff (eV) | Cell | Å³/atom | k-points | Energy (eV) | Pressure (GPa) | Largest force (eV/Å) |
| --- | --- | --- | --- | --- | --- | --- | --- | --- |
| Our DFT code | r2scan+rvv10 | 500 | Mg1Ga2Ge8 | 21.645 | 14 | −43917.91820 | 0.112 | 0.0172 |
| Our DFT code | r2scan+rvv10 | 500 | Mg1Ga2Ge8 | 21.682 | 27 | −43918.00269 | −0.002 | 0.0053 |
| Our DFT code | r2scan+rvv10 | 500 | Mg1Ga2Ge8 | 21.682 | 48 | −43918.00252 | 0.003 | 0.0076 |
| Our DFT code | r2scan+rvv10 | 500 | Mg1Ga2Ge8 | 21.682 | 75 | −43918.00312 | 0.013 | 0.0215 |
| Our DFT code | r2scan+rvv10 | 500 | Mg3Ga6Ge24 | 22.286 | 25 | −131748.72951 | −0.082 | 3.3060 |
| Our DFT code | r2scan+rvv10 | 500 | Mg3Ga6Ge24 | 22.286 | 25 | −131749.70862 | −0.917 | 3.2245 |
| Our DFT code | r2scan+rvv10 | 500 | Mg3Ga6Ge24 | 22.286 | 25 | −131750.00108 | −0.234 | 2.6107 |
| Our DFT code | r2scan+rvv10 | 500 | Mg3Ga6Ge24 | 22.286 | 25 | −131748.98087 | −0.382 | 3.0909 |
| Our DFT code | r2scan+rvv10 | 500 | Mg3Ga6Ge24 | 22.286 | 25 | −131749.81489 | −0.390 | 3.0738 |
| Our DFT code | r2scan+rvv10 | 500 | Mg3Ga6Ge24 | 22.286 | 25 | −131749.57421 | −0.334 | 4.3429 |
| Our DFT code | r2scan+rvv10 | 500 | Mg3Ga6Ge24 | 22.286 | 25 | −131749.38952 | −0.589 | 4.1259 |
| Our DFT code | r2scan+rvv10 | 500 | Mg3Ga6Ge24 | 22.286 | 25 | −131749.86287 | −0.313 | 3.8169 |
| Our DFT code | r2scan+rvv10 | 500 | Mg3Ga6Ge24 | 22.286 | 25 | −131748.95094 | −0.375 | 5.1381 |
| Our DFT code | r2scan+rvv10 | 500 | Mg3Ga6Ge24 | 22.286 | 25 | −131749.71627 | −0.666 | 2.3781 |
| Our DFT code | r2scan+rvv10 | 500 | Mg3Ga6Ge24 | 22.286 | 25 | −131749.08927 | 0.022 | 4.6719 |
| Our DFT code | r2scan+rvv10 | 500 | Mg3Ga6Ge24 | 22.286 | 25 | −131750.11255 | −0.637 | 2.6135 |
| Our DFT code | r2scan+rvv10 | 500 | Mg3Ga6Ge24 | 22.286 | 25 | −131749.91830 | −0.479 | 2.8595 |
| Our DFT code | r2scan+rvv10 | 500 | Mg3Ga6Ge24 | 22.286 | 25 | −131750.67405 | −0.944 | 2.5559 |
